# Thermal expansion and heat capacity: Na4SrTe2F2, polymorph S134

The nominal charges in Na4SrTe2F2 are Na +1, Sr +2, Te -2 and F -1.

Thermal expansion and heat capacity of polymorph S134, from harmonic phonons in the learned potential
| At 300 K | Value | Error bar | The bar covers |
| --- | --- | --- | --- |
| Volume expansion, first order (10⁻⁶/K) | 77.1 | ±15.2 | supercell, mesh and strain; the two theories; the potential against DFT |
| Volume expansion, quasi-harmonic over volume (10⁻⁶/K) | 92.3 | ±15.4 | the two theories; the fit's range; the potential against DFT |
| Grüneisen parameter, αBV/Cv | 1.36 | ±0.27 | supercell, mesh and strain; the two theories; the potential against DFT |
| Cp (J/(K mol of atoms)) | 24.40 | ±0.29 | supercell, mesh and strain; the expansion's bar |
| Vibrational entropy (J/(K mol of atoms)) | 36.54 | ±0.25 | supercell, mesh and strain; the potential against DFT |
| Static bulk modulus (GPa) | 28.2 | ±0.6 | supercell, mesh and strain; the potential against DFT |
| Bulk modulus, quasi-harmonic over volume (GPa) | 24.6 | ±0.6 | the fit's range; the potential against DFT |
| Cp (J/(g K)) | 0.465 | ±0.006 | supercell, mesh and strain; the expansion's bar |
| Debye temperature of the hot limit, from the mean square frequency (K) | 313 | not calculated | nothing |

Linear expansion of S134 at 300 K, to first order (10⁻⁶/K)
| Run | Along a | Along b | Along c | Least principal value | Middle | Greatest |
| --- | --- | --- | --- | --- | --- | --- |
| Main | 25.6 | 26.8 | 24.6 | 18.7 | 26.8 | 31.6 |
| Repeated with other settings | 24.6 | 28.0 | 24.3 | 19.4 | 28.0 | 29.6 |

Against temperature
| T (K) | Volume expansion, first order (10⁻⁶/K) | Volume expansion, quasi-harmonic over volume (10⁻⁶/K) | Cp, first order (J/(g K)) | Bulk modulus, quasi-harmonic over volume (GPa) |
| --- | --- | --- | --- | --- |
| 100 | 55.7 | 61.0 | 0.323 | 27.0 |
| 200 | 72.7 | 82.6 | 0.432 | 25.8 |
| 300 | 77.1 | 92.3 | 0.465 | 24.6 |
| 400 | 78.7 | 99.9 | 0.480 | 23.3 |
| 600 | 79.9 | 116.1 | 0.499 | 20.7 |

Sources of the error bar on the first-order volume expansion of S134, added in quadrature
| Source | Arithmetic | Change (10⁻⁶/K) |
| --- | --- | --- |
| supercell, mesh and strain | 77.02 − 77.06 | −0.04 |
| the two theories | 92.26 − 77.06 | 15.20 |
| the potential against DFT | 77.06 × (0.98²/0.96 − 1) | 0.03 |

Limits and warnings
No bar covers anharmonicity beyond the quasi-harmonic level or the functional's error. The test against DFT enters only as overall ratios of the forces in a fixed cell, and strains nothing, so the potential's error can be far over these bars, most of all in the bulk modulus.
In S134 54% of the rms force at 600 K isn't harmonic, so its values at that temperature and above are rough.
No separate long-range electric term is added to the phonons, so the splitting of longitudinal from transverse optical modes is missing at Γ and rough near it.
Values above room temperature assume that the phase survives.

Wall time and hardware
The relaxation and the phonons at rest, under strain and at each volume, with their tests, in the learned potential, for S134 (18 atoms in the cell): 94 s on one H100 and 20 CPU cores, both shared with up to five other calculations.
